# A comparison of methods: LiLaYGe3Se9Cl (part 2 of 2)

The nominal charges in LiLaYGe3Se9Cl are Li +1, La +3, Y +3, Ge +4, Se -2 and Cl -1.

VASP's OUTCAR for polymorph S898, relaxed in r2SCAN+D3(BJ)
  FREE ENERGIE OF THE ION-ELECTRON SYSTEM (eV)
  ---------------------------------------------------
  free  energy   TOTEN  =      -749.10103665 eV
  energy  without entropy=     -749.10103665  energy(sigma->0) =     -749.10103665
 Edisp (eV)   -5.97074
  in kB      -0.95777    -0.86579    -0.77855    -0.01963     0.00649     0.02091
  external pressure =       -0.87 kB  Pullay stress =        0.00 kB
 VOLUME and BASIS-vectors are now :
 -----------------------------------------------------------------------------
  energy-cutoff  :      600.00
  volume of cell :     1481.70
      direct lattice vectors                 reciprocal lattice vectors
    11.599702759 -0.005257743 -0.004752141     0.086240946  0.028188775  0.046532737
    -3.877694354 12.011018434 -0.089396601     0.000056587  0.083614670  0.045615955
    -3.859765178 -5.825041900 10.682169743     0.000038839  0.000712292  0.094016390
  length of vectors
    11.599704924 12.621769649 12.764703317     0.101967659  0.095248263  0.094019097

VASP's OUTCAR for polymorph S898, relaxed in r2SCAN+D4
  FREE ENERGIE OF THE ION-ELECTRON SYSTEM (eV)
  ---------------------------------------------------
  free  energy   TOTEN  =      -747.66455834 eV
  energy  without entropy=     -747.66455834  energy(sigma->0) =     -747.66455834
  Edisp (eV):   -4.51266
  in kB      -0.89545    -0.47529    -0.50696    -0.00214    -0.02989    -0.00712
  external pressure =       -0.63 kB  Pullay stress =        0.00 kB
 VOLUME and BASIS-vectors are now :
 -----------------------------------------------------------------------------
  energy-cutoff  :      600.00
  volume of cell :     1496.05
      direct lattice vectors                 reciprocal lattice vectors
    11.612252239 -0.001170322 -0.000927478     0.086122416  0.027698916  0.046145659
    -3.877646593 12.069331803 -0.007695446     0.000011938  0.082887079  0.044879225
    -3.862459925 -5.781567032 10.678957095     0.000007488  0.000062136  0.093678452
  length of vectors
    11.612252335 12.676946497 12.743046678     0.101556498  0.094257163  0.093678472

VASP's OUTCAR for polymorph S898, relaxed in r2SCAN+rVV10
  FREE ENERGIE OF THE ION-ELECTRON SYSTEM (eV)
  ---------------------------------------------------
  free  energy   TOTEN  =      -731.73105689 eV
  energy  without entropy=     -731.73105689  energy(sigma->0) =     -731.73105689
  in kB      -0.48408    -0.48648    -0.09527    -0.04013    -0.01443     0.00294
  external pressure =       -0.36 kB  Pullay stress =        0.00 kB
 VOLUME and BASIS-vectors are now :
 -----------------------------------------------------------------------------
  energy-cutoff  :      600.00
  volume of cell :     1484.15
      direct lattice vectors                 reciprocal lattice vectors
    11.601786769 -0.001155709  0.002001154     0.086188442  0.027962118  0.046171263
    -3.871732442 12.026788592 -0.056223252     0.000000611  0.083356409  0.044599722
    -3.861117055 -5.705001781 10.662640786    -0.000016173  0.000434284  0.094011902
  length of vectors
    11.601786999 12.634758288 12.694375871     0.101696180  0.094537961  0.094012907

VASP's OUTCAR for polymorph S915, relaxed in r2SCAN+D3(BJ)
  FREE ENERGIE OF THE ION-ELECTRON SYSTEM (eV)
  ---------------------------------------------------
  free  energy   TOTEN  =      -499.34619346 eV
  energy  without entropy=     -499.34619346  energy(sigma->0) =     -499.34619346
 Edisp (eV)   -4.00498
  in kB      -2.21959     0.36645     0.30205     0.00997     0.01664    -0.01163
  external pressure =       -0.52 kB  Pullay stress =        0.00 kB
 VOLUME and BASIS-vectors are now :
 -----------------------------------------------------------------------------
  energy-cutoff  :      600.00
  volume of cell :      979.18
      direct lattice vectors                 reciprocal lattice vectors
     7.778249367  0.000423590  0.001020338     0.128563627  0.000024827  0.000041204
    -0.002310668 11.963571571  0.001294181    -0.000010762  0.083581956  0.047339086
    -0.002221376 -5.959343826 10.521825129    -0.000012466 -0.000010283  0.095034719
  length of vectors
     7.778249445 11.963571864 12.092253215     0.128563636  0.096056923  0.095034720

VASP's OUTCAR for polymorph S915, relaxed in r2SCAN+D4
  FREE ENERGIE OF THE ION-ELECTRON SYSTEM (eV)
  ---------------------------------------------------
  free  energy   TOTEN  =      -498.40125238 eV
  energy  without entropy=     -498.40125238  energy(sigma->0) =     -498.40125238
  Edisp (eV):   -3.01700
  in kB      -2.38002    -0.00716     0.02238    -0.00237    -0.03709     0.01125
  external pressure =       -0.79 kB  Pullay stress =        0.00 kB
 VOLUME and BASIS-vectors are now :
 -----------------------------------------------------------------------------
  energy-cutoff  :      600.00
  volume of cell :      992.01
      direct lattice vectors                 reciprocal lattice vectors
     7.788905235  0.000087700  0.000341439     0.128387745  0.000030207  0.000052084
    -0.002830577 12.024664034  0.003468314    -0.000002997  0.083148845  0.047014741
    -0.002887270 -5.987866212 10.589958353    -0.000004138 -0.000027233  0.094413678
  length of vectors
     7.788905243 12.024664868 12.165597726     0.128387759  0.095520241  0.094413682

VASP's OUTCAR for polymorph S915, relaxed in r2SCAN+rVV10
  FREE ENERGIE OF THE ION-ELECTRON SYSTEM (eV)
  ---------------------------------------------------
  free  energy   TOTEN  =      -487.77992283 eV
  energy  without entropy=     -487.77992283  energy(sigma->0) =     -487.77992283
  in kB      -2.40010     0.44184     0.33212    -0.01175    -0.02938    -0.02012
  external pressure =       -0.54 kB  Pullay stress =        0.00 kB
 VOLUME and BASIS-vectors are now :
 -----------------------------------------------------------------------------
  energy-cutoff  :      600.00
  volume of cell :      981.11
      direct lattice vectors                 reciprocal lattice vectors
     7.787272828 -0.002295153  0.000099438     0.128414660 -0.000006019 -0.000056379
     0.000559678 11.959554331 -0.001946160     0.000025246  0.083607456 -0.047307263
     0.004903995  5.960195434 10.533623563    -0.000001208  0.000015447  0.094925353
  length of vectors
     7.787273167 11.959554502 12.102940925     0.128414672  0.096063440  0.094925355

VASP's OUTCAR for polymorph S556, relaxed in r2SCAN+D3(BJ)
  FREE ENERGIE OF THE ION-ELECTRON SYSTEM (eV)
  ---------------------------------------------------
  free  energy   TOTEN  =      -249.91299893 eV
  energy  without entropy=     -249.91299893  energy(sigma->0) =     -249.91299893
 Edisp (eV)   -2.29189
  in kB      -0.60988    -0.31175    -0.46433     0.00198     0.03045     0.00047
  external pressure =       -0.46 kB  Pullay stress =        0.00 kB
 VOLUME and BASIS-vectors are now :
 -----------------------------------------------------------------------------
  energy-cutoff  :      600.00
  volume of cell :      424.84
      direct lattice vectors                 reciprocal lattice vectors
     7.024360001  0.001064868  0.003121808     0.142336285  0.037897068  0.044312533
    -1.867367007  7.016025376 -0.002092201    -0.000035112  0.142530558  0.030388071
    -2.193977253 -1.838222314  8.619362966    -0.000051561  0.000020871  0.116009182
  length of vectors
     7.024360776  7.260280710  9.082181203     0.153816145  0.145733991  0.116009195

VASP's OUTCAR for polymorph S556, relaxed in r2SCAN+D4
  FREE ENERGIE OF THE ION-ELECTRON SYSTEM (eV)
  ---------------------------------------------------
  free  energy   TOTEN  =      -249.31707521 eV
  energy  without entropy=     -249.31707521  energy(sigma->0) =     -249.31707521
  Edisp (eV):   -1.67646
  in kB      -0.72067    -0.44678    -0.57526    -0.00775     0.04981     0.02605
  external pressure =       -0.58 kB  Pullay stress =        0.00 kB
 VOLUME and BASIS-vectors are now :
 -----------------------------------------------------------------------------
  energy-cutoff  :      600.00
  volume of cell :      429.05
      direct lattice vectors                 reciprocal lattice vectors
     7.043051724  0.000456466  0.010975403     0.141913033  0.037782518  0.043909094
    -1.872946823  7.032861708  0.001738565    -0.000056154  0.142167229  0.030122008
    -2.190026029 -1.835124593  8.657178517    -0.000179903 -0.000076450  0.115449359
  length of vectors
     7.043060290  7.277985753  9.116503505     0.153280254  0.145323293  0.115449525

VASP's OUTCAR for polymorph S556, relaxed in r2SCAN+rVV10
  FREE ENERGIE OF THE ION-ELECTRON SYSTEM (eV)
  ---------------------------------------------------
  free  energy   TOTEN  =      -244.08943386 eV
  energy  without entropy=     -244.08943386  energy(sigma->0) =     -244.08943386
  in kB      -0.64500    -0.39096    -0.51941    -0.01031     0.08412    -0.01486
  external pressure =       -0.52 kB  Pullay stress =        0.00 kB
 VOLUME and BASIS-vectors are now :
 -----------------------------------------------------------------------------
  energy-cutoff  :      600.00
  volume of cell :      426.18
      direct lattice vectors                 reciprocal lattice vectors
     7.030294099  0.012809472  0.003016046     0.142153125  0.038077021  0.044421690
    -1.882811537  7.021631345  0.006409890    -0.000272380  0.142316188  0.030476267
    -2.199721706 -1.851496574  8.626344279    -0.000049499 -0.000119062  0.115885784
  length of vectors
     7.030306415  7.269685489  9.092889022     0.153722663  0.145543033  0.115885856

VASP's OUTCAR for polymorph S972, relaxed in r2SCAN+D3(BJ)
  FREE ENERGIE OF THE ION-ELECTRON SYSTEM (eV)
  ---------------------------------------------------
  free  energy   TOTEN  =      -249.77443101 eV
  energy  without entropy=     -249.77443101  energy(sigma->0) =     -249.77443101
 Edisp (eV)   -2.28769
  in kB      -0.30281    -0.43271    -0.16851     0.02644     0.13706     0.03412
  external pressure =       -0.30 kB  Pullay stress =        0.00 kB
 VOLUME and BASIS-vectors are now :
 -----------------------------------------------------------------------------
  energy-cutoff  :      600.00
  volume of cell :      424.96
      direct lattice vectors                 reciprocal lattice vectors
     7.034773318 -0.002082772  0.011429002     0.142099296  0.037642116  0.038679434
    -1.959279587  7.407390201 -0.010796301    -0.000073877  0.135082929  0.070089551
    -1.099201630 -4.233658527  8.158331464    -0.000199165  0.000126029  0.122612650
  length of vectors
     7.034782911  7.662135645  9.256915308     0.152004070  0.152183929  0.122612877

VASP's OUTCAR for polymorph S972, relaxed in r2SCAN+D4
  FREE ENERGIE OF THE ION-ELECTRON SYSTEM (eV)
  ---------------------------------------------------
  free  energy   TOTEN  =      -249.17763469 eV
  energy  without entropy=     -249.17763469  energy(sigma->0) =     -249.17763469
  Edisp (eV):   -1.67010
  in kB      -0.41491    -0.58356    -0.33648     0.05200     0.10810     0.01989
  external pressure =       -0.44 kB  Pullay stress =        0.00 kB
 VOLUME and BASIS-vectors are now :
 -----------------------------------------------------------------------------
  energy-cutoff  :      600.00
  volume of cell :      429.37
      direct lattice vectors                 reciprocal lattice vectors
     7.058100654 -0.003228160  0.010525650     0.141640812  0.037520808  0.038574025
    -1.966975772  7.436080532 -0.010465738    -0.000042640  0.134566496  0.069863281
    -1.103253468 -4.249576114  8.184607358    -0.000182209  0.000123819  0.122220298
  length of vectors
     7.058109240  7.691839630  9.287834138     0.151518600  0.151621310  0.122220497

VASP's OUTCAR for polymorph S972, relaxed in r2SCAN+rVV10
  FREE ENERGIE OF THE ION-ELECTRON SYSTEM (eV)
  ---------------------------------------------------
  free  energy   TOTEN  =      -243.96504803 eV
  energy  without entropy=     -243.96504803  energy(sigma->0) =     -243.96504803
  in kB      -0.74958    -1.12729    -0.82014     0.00524     0.03223     0.06909
  external pressure =       -0.90 kB  Pullay stress =        0.00 kB
 VOLUME and BASIS-vectors are now :
 -----------------------------------------------------------------------------
  energy-cutoff  :      600.00
  volume of cell :      426.82
      direct lattice vectors                 reciprocal lattice vectors
     7.044448154  0.007249783 -0.000082637     0.141917450  0.037668327  0.038795288
    -1.967414172  7.418162789 -0.005654782    -0.000137932  0.134820867  0.069764856
    -1.110785995 -4.228133193  8.168688367     0.000001340  0.000093711  0.122467361
  length of vectors
     7.044451885  7.674626353  9.264902885     0.151870141  0.151801911  0.122467397

VASP's OUTCAR for LaCl3, relaxed in r2SCAN+D3(BJ)
  FREE ENERGIE OF THE ION-ELECTRON SYSTEM (eV)
  ---------------------------------------------------
  free  energy   TOTEN  =      -118.50563566 eV
  energy  without entropy=     -118.50563566  energy(sigma->0) =     -118.50563566
 Edisp (eV)   -0.96762
  in kB      -0.44125    -0.44125    -0.42732     0.00000    -0.00000     0.00000
  external pressure =       -0.44 kB  Pullay stress =        0.00 kB
 VOLUME and BASIS-vectors are now :
 -----------------------------------------------------------------------------
  energy-cutoff  :      600.00
  volume of cell :      211.02
      direct lattice vectors                 reciprocal lattice vectors
     0.000000000  0.000000000  4.371127583    -0.000000000 -0.000000000  0.228773922
     7.466192660 -0.000000000  0.000000000     0.133937074  0.077328606 -0.000000000
    -3.733096330  6.465912514  0.000000000     0.000000000  0.154657212 -0.000000000
  length of vectors
     4.371127583  7.466192660  7.466192660     0.228773922  0.154657212  0.154657212

VASP's OUTCAR for LaCl3, relaxed in r2SCAN+D4
  FREE ENERGIE OF THE ION-ELECTRON SYSTEM (eV)
  ---------------------------------------------------
  free  energy   TOTEN  =      -118.24007777 eV
  energy  without entropy=     -118.24007777  energy(sigma->0) =     -118.24007777
  Edisp (eV):   -0.69574
  in kB      -0.45954    -0.45954    -0.43472     0.00000    -0.00000     0.00000
  external pressure =       -0.45 kB  Pullay stress =        0.00 kB
 VOLUME and BASIS-vectors are now :
 -----------------------------------------------------------------------------
  energy-cutoff  :      600.00
  volume of cell :      212.57
      direct lattice vectors                 reciprocal lattice vectors
     0.000000000  0.000000000  4.373587287    -0.000000000 -0.000000000  0.228645259
     7.491381647 -0.000000000  0.000000000     0.133486725  0.077068596 -0.000000000
    -3.745690823  6.487726816  0.000000000     0.000000000  0.154137193 -0.000000000
  length of vectors
     4.373587287  7.491381647  7.491381647     0.228645259  0.154137193  0.154137193

VASP's OUTCAR for LaCl3, relaxed in r2SCAN+rVV10
  FREE ENERGIE OF THE ION-ELECTRON SYSTEM (eV)
  ---------------------------------------------------
  free  energy   TOTEN  =      -115.74471205 eV
  energy  without entropy=     -115.74471205  energy(sigma->0) =     -115.74471205
  in kB      -0.52152    -0.52152    -0.10778    -0.00000     0.00000     0.00000
  external pressure =       -0.38 kB  Pullay stress =        0.00 kB
 VOLUME and BASIS-vectors are now :
 -----------------------------------------------------------------------------
  energy-cutoff  :      600.00
  volume of cell :      210.67
      direct lattice vectors                 reciprocal lattice vectors
     0.000000000  0.000000000  4.366423490     0.000000000 -0.000000000  0.229020388
     7.464094581  0.000000000  0.000000000     0.133974722  0.077350342 -0.000000000
    -3.732047290  6.464095523  0.000000000    -0.000000000  0.154700684  0.000000000
  length of vectors
     4.366423490  7.464094581  7.464094581     0.229020388  0.154700684  0.154700684

VASP's OUTCAR for LiCl, relaxed in r2SCAN+D3(BJ)
  FREE ENERGIE OF THE ION-ELECTRON SYSTEM (eV)
  ---------------------------------------------------
  free  energy   TOTEN  =       -14.54370621 eV
  energy  without entropy=      -14.54370621  energy(sigma->0) =      -14.54370621
 Edisp (eV)   -0.21995
  in kB      -0.43198    -0.43198    -0.43198     0.00000     0.00000    -0.00000
  external pressure =       -0.43 kB  Pullay stress =        0.00 kB
 VOLUME and BASIS-vectors are now :
 -----------------------------------------------------------------------------
  energy-cutoff  :      600.00
  volume of cell :       32.50
      direct lattice vectors                 reciprocal lattice vectors
     0.000000000  2.532977416  2.532977416    -0.197396154  0.197396154  0.197396154
     2.532977416 -0.000000000  2.532977416     0.197396154 -0.197396154  0.197396154
     2.532977416  2.532977416 -0.000000000     0.197396154  0.197396154 -0.197396154
  length of vectors
     3.582171015  3.582171015  3.582171015     0.341900168  0.341900168  0.341900168

VASP's OUTCAR for LiCl, relaxed in r2SCAN+D4
  FREE ENERGIE OF THE ION-ELECTRON SYSTEM (eV)
  ---------------------------------------------------
  free  energy   TOTEN  =       -14.42363441 eV
  energy  without entropy=      -14.42363441  energy(sigma->0) =      -14.42363441
  Edisp (eV):   -0.09738
  in kB       0.04583     0.04583     0.04583     0.00000    -0.00000     0.00000
  external pressure =        0.05 kB  Pullay stress =        0.00 kB
 VOLUME and BASIS-vectors are now :
 -----------------------------------------------------------------------------
  energy-cutoff  :      600.00
  volume of cell :       33.07
      direct lattice vectors                 reciprocal lattice vectors
    -0.000000000  2.547721435  2.547721435    -0.196253795  0.196253795  0.196253795
     2.547721435 -0.000000000  2.547721435     0.196253795 -0.196253795  0.196253795
     2.547721435  2.547721435 -0.000000000     0.196253795  0.196253795 -0.196253795
  length of vectors
     3.603022207  3.603022207  3.603022207     0.339921544  0.339921544  0.339921544

VASP's OUTCAR for LiCl, relaxed in r2SCAN+rVV10
  FREE ENERGIE OF THE ION-ELECTRON SYSTEM (eV)
  ---------------------------------------------------
  free  energy   TOTEN  =       -14.04105166 eV
  energy  without entropy=      -14.04105166  energy(sigma->0) =      -14.04105166
  in kB      -0.52013    -0.52013    -0.52013     0.00000     0.00000    -0.00000
  external pressure =       -0.52 kB  Pullay stress =        0.00 kB
 VOLUME and BASIS-vectors are now :
 -----------------------------------------------------------------------------
  energy-cutoff  :      600.00
  volume of cell :       32.86
      direct lattice vectors                 reciprocal lattice vectors
     0.000000000  2.542184794  2.542184794    -0.196681217  0.196681217  0.196681217
     2.542184794 -0.000000000  2.542184794     0.196681217 -0.196681217  0.196681217
     2.542184794  2.542184794 -0.000000000     0.196681217  0.196681217 -0.196681217
  length of vectors
     3.595192214  3.595192214  3.595192214     0.340661861  0.340661861  0.340661861

VASP's OUTCAR for GeSe2 (I-42d), relaxed in r2SCAN+D3(BJ)
  FREE ENERGIE OF THE ION-ELECTRON SYSTEM (eV)
  ---------------------------------------------------
  free  energy   TOTEN  =       -87.67734167 eV
  energy  without entropy=      -87.67734167  energy(sigma->0) =      -87.67734167
 Edisp (eV)   -0.83219
  in kB      -0.45710    -0.45710    -0.57349     0.00000     0.00000     0.00000
  external pressure =       -0.50 kB  Pullay stress =        0.00 kB
 VOLUME and BASIS-vectors are now :
 -----------------------------------------------------------------------------
  energy-cutoff  :      600.00
  volume of cell :      162.07
      direct lattice vectors                 reciprocal lattice vectors
    -5.800836155 -0.000000000 -0.000000000    -0.172388941  0.000000000 -0.103811573
    -0.000000000  5.800836155  0.000000000     0.000000000  0.172388941 -0.103811573
     2.900418078 -2.900418078 -4.816418672     0.000000000  0.000000000 -0.207623147
  length of vectors
     5.800836155  5.800836155  6.326352731     0.201233172  0.201233172  0.207623147

VASP's OUTCAR for GeSe2 (I-42d), relaxed in r2SCAN+D4
  FREE ENERGIE OF THE ION-ELECTRON SYSTEM (eV)
  ---------------------------------------------------
  free  energy   TOTEN  =       -87.55198184 eV
  energy  without entropy=      -87.55198184  energy(sigma->0) =      -87.55198184
  Edisp (eV):   -0.69859
  in kB      -0.79974    -0.79974    -0.94309     0.00000     0.00000     0.00000
  external pressure =       -0.85 kB  Pullay stress =        0.00 kB
 VOLUME and BASIS-vectors are now :
 -----------------------------------------------------------------------------
  energy-cutoff  :      600.00
  volume of cell :      163.80
      direct lattice vectors                 reciprocal lattice vectors
    -5.840381701  0.000000000 -0.000000000    -0.171221686  0.000000000 -0.104122963
     0.000000000  5.840381701 -0.000000000     0.000000000  0.171221686 -0.104122963
     2.920190851 -2.920190851 -4.802014692     0.000000000 -0.000000000 -0.208245927
  length of vectors
     5.840381701  5.840381701  6.333590949     0.200395751  0.200395751  0.208245927

VASP's OUTCAR for GeSe2 (I-42d), relaxed in r2SCAN+rVV10
  FREE ENERGIE OF THE ION-ELECTRON SYSTEM (eV)
  ---------------------------------------------------
  free  energy   TOTEN  =       -85.34413089 eV
  energy  without entropy=      -85.34413089  energy(sigma->0) =      -85.34413089
  in kB      -1.69038    -1.69038    -1.64507     0.00000    -0.00000    -0.00000
  external pressure =       -1.68 kB  Pullay stress =        0.00 kB
 VOLUME and BASIS-vectors are now :
 -----------------------------------------------------------------------------
  energy-cutoff  :      600.00
  volume of cell :      162.57
      direct lattice vectors                 reciprocal lattice vectors
    -5.809760480  0.000000000  0.000000000    -0.172124135  0.000000000 -0.103811528
    -0.000000000  5.809760480  0.000000000    -0.000000000  0.172124135 -0.103811528
     2.904880240 -2.904880240 -4.816420765    -0.000000000  0.000000000 -0.207623056
  length of vectors
     5.809760480  5.809760480  6.330447647     0.201006347  0.201006347  0.207623056

VASP's OUTCAR for LaY3Se6, relaxed in r2SCAN+D3(BJ)
  FREE ENERGIE OF THE ION-ELECTRON SYSTEM (eV)
  ---------------------------------------------------
  free  energy   TOTEN  =      -401.04740044 eV
  energy  without entropy=     -401.04740044  energy(sigma->0) =     -401.04740044
 Edisp (eV)   -3.53633
  in kB      -0.04193    -0.87954    -0.01212     0.00000     0.00000     0.01395
  external pressure =       -0.31 kB  Pullay stress =        0.00 kB
 VOLUME and BASIS-vectors are now :
 -----------------------------------------------------------------------------
  energy-cutoff  :      600.00
  volume of cell :      537.56
      direct lattice vectors                 reciprocal lattice vectors
    -0.000000000 -4.147262567  0.000000000    -0.000000000 -0.241122905  0.000000000
   -11.568065178  0.000000000 -0.003004147    -0.086437085  0.000000000 -0.030014238
     3.890404904 -0.000000000-11.203857869     0.000023177 -0.000000000 -0.089246922
  length of vectors
     4.147262567 11.568065569 11.860087751     0.241122905  0.091499859  0.089246925

VASP's OUTCAR for LaY3Se6, relaxed in r2SCAN+D4
  FREE ENERGIE OF THE ION-ELECTRON SYSTEM (eV)
  ---------------------------------------------------
  free  energy   TOTEN  =      -399.83739081 eV
  energy  without entropy=     -399.83739081  energy(sigma->0) =     -399.83739081
  Edisp (eV):   -2.30810
  in kB       0.07139    -0.76237     0.07268     0.00000     0.00000     0.00896
  external pressure =       -0.21 kB  Pullay stress =        0.00 kB
 VOLUME and BASIS-vectors are now :
 -----------------------------------------------------------------------------
  energy-cutoff  :      600.00
  volume of cell :      541.00
      direct lattice vectors                 reciprocal lattice vectors
     0.000000000 -4.156862240  0.000000000     0.000000000 -0.240566067  0.000000000
   -11.594616194  0.000000000 -0.006218481    -0.086230869  0.000000000 -0.029937358
     3.896228131  0.000000000-11.222604813     0.000047781  0.000000000 -0.089089285
  length of vectors
     4.156862240 11.594617862 11.879707590     0.240566067  0.091279835  0.089089298

VASP's OUTCAR for LaY3Se6, relaxed in r2SCAN+rVV10
  FREE ENERGIE OF THE ION-ELECTRON SYSTEM (eV)
  ---------------------------------------------------
  free  energy   TOTEN  =      -393.91448508 eV
  energy  without entropy=     -393.91448508  energy(sigma->0) =     -393.91448508
  in kB      -0.17431    -1.07569    -0.23325     0.00000     0.00000    -0.01287
  external pressure =       -0.49 kB  Pullay stress =        0.00 kB
 VOLUME and BASIS-vectors are now :
 -----------------------------------------------------------------------------
  energy-cutoff  :      600.00
  volume of cell :      540.25
      direct lattice vectors                 reciprocal lattice vectors
    -0.000000000 -4.153751143  0.000000000     0.000000000 -0.240746247  0.000000000
   -11.589158941 -0.000000000  0.004511558    -0.086299200  0.000000000 -0.029955255
     3.896044343  0.000000000-11.224258131    -0.000034688  0.000000000 -0.089104788
  length of vectors
     4.153751143 11.589159819 11.881209203     0.240746247  0.091350256  0.089104795

VASP's OUTCAR for LiLa3GeSe7, relaxed in r2SCAN+D3(BJ)
  FREE ENERGIE OF THE ION-ELECTRON SYSTEM (eV)
  ---------------------------------------------------
  free  energy   TOTEN  =      -460.34259712 eV
  energy  without entropy=     -460.34259712  energy(sigma->0) =     -460.34259712
 Edisp (eV)   -4.23124
  in kB      -1.56035    -1.56035     2.11339    -0.00000     0.00000     0.00000
  external pressure =       -0.34 kB  Pullay stress =        0.00 kB
 VOLUME and BASIS-vectors are now :
 -----------------------------------------------------------------------------
  energy-cutoff  :      600.00
  volume of cell :      607.68
      direct lattice vectors                 reciprocal lattice vectors
     0.000000000  0.000000000  6.058528056    -0.000000000 -0.000000000  0.165056593
    10.761930196 -0.000000000  0.000000000     0.092920134  0.053647465 -0.000000000
    -5.380965098  9.320104944  0.000000000     0.000000000  0.107294929 -0.000000000
  length of vectors
     6.058528056 10.761930196 10.761930196     0.165056593  0.107294929  0.107294929

VASP's OUTCAR for LiLa3GeSe7, relaxed in r2SCAN+D4
  FREE ENERGIE OF THE ION-ELECTRON SYSTEM (eV)
  ---------------------------------------------------
  free  energy   TOTEN  =      -458.90547720 eV
  energy  without entropy=     -458.90547720  energy(sigma->0) =     -458.90547720
  Edisp (eV):   -2.75454
  in kB      -2.72850    -2.72850     0.68743    -0.00000    -0.00000     0.00000
  external pressure =       -1.59 kB  Pullay stress =        0.00 kB
 VOLUME and BASIS-vectors are now :
 -----------------------------------------------------------------------------
  energy-cutoff  :      600.00
  volume of cell :      614.93
      direct lattice vectors                 reciprocal lattice vectors
     0.000000000  0.000000000  6.081629226    -0.000000000 -0.000000000  0.164429623
    10.805314340 -0.000000000  0.000000000     0.092547053  0.053432066 -0.000000000
    -5.402657170  9.357676714  0.000000000     0.000000000  0.106864132 -0.000000000
  length of vectors
     6.081629226 10.805314340 10.805314340     0.164429623  0.106864132  0.106864132

VASP's OUTCAR for LiLa3GeSe7, relaxed in r2SCAN+rVV10
  FREE ENERGIE OF THE ION-ELECTRON SYSTEM (eV)
  ---------------------------------------------------
  free  energy   TOTEN  =      -451.56352613 eV
  energy  without entropy=     -451.56352613  energy(sigma->0) =     -451.56352613
  in kB      -4.17371    -4.17371    -0.66619     0.00000     0.00000     0.00000
  external pressure =       -3.00 kB  Pullay stress =        0.00 kB
 VOLUME and BASIS-vectors are now :
 -----------------------------------------------------------------------------
  energy-cutoff  :      600.00
  volume of cell :      611.95
      direct lattice vectors                 reciprocal lattice vectors
     0.000000000  0.000000000  6.075228517     0.000000000 -0.000000000  0.164602862
    10.784796052  0.000000000  0.000000000     0.092723126  0.053533722 -0.000000000
    -5.392398026  9.339907355  0.000000000    -0.000000000  0.107067443  0.000000000
  length of vectors
     6.075228517 10.784796052 10.784796052     0.164602862  0.107067443  0.107067443

VASP's OUTCAR for GeSe2 (P2_1/c), relaxed in r2SCAN+D3(BJ)
  FREE ENERGIE OF THE ION-ELECTRON SYSTEM (eV)
  ---------------------------------------------------
  free  energy   TOTEN  =      -700.98825060 eV
  energy  without entropy=     -700.98825060  energy(sigma->0) =     -700.98825060
 Edisp (eV)   -5.99104
  in kB      -0.92322     0.67736    -0.08848     0.00000     0.00000    -0.34339
  external pressure =       -0.11 kB  Pullay stress =        0.00 kB
 VOLUME and BASIS-vectors are now :
 -----------------------------------------------------------------------------
  energy-cutoff  :      600.00
  volume of cell :     1427.61
      direct lattice vectors                 reciprocal lattice vectors
    -7.064472068 -0.000000000 -0.002123895    -0.141552806 -0.000000000 -0.001955847
     0.164910435  0.000000000-11.935257973     0.000025190  0.000000000 -0.083785022
     0.000000000-16.931581143  0.000000000     0.000000000 -0.059061230  0.000000000
  length of vectors
     7.064472388 11.936397209 16.931581143     0.141566318  0.083785025  0.059061230

VASP's OUTCAR for GeSe2 (P2_1/c), relaxed in r2SCAN+D4
  FREE ENERGIE OF THE ION-ELECTRON SYSTEM (eV)
  ---------------------------------------------------
  free  energy   TOTEN  =      -700.10321936 eV
  energy  without entropy=     -700.10321936  energy(sigma->0) =     -700.10321936
  Edisp (eV):   -5.03346
  in kB      -1.13766     0.27257    -0.37594     0.00000     0.00000    -0.25548
  external pressure =       -0.41 kB  Pullay stress =        0.00 kB
 VOLUME and BASIS-vectors are now :
 -----------------------------------------------------------------------------
  energy-cutoff  :      600.00
  volume of cell :     1449.27
      direct lattice vectors                 reciprocal lattice vectors
    -7.087290584  0.000000000 -0.001555099    -0.141097216 -0.000000000 -0.001949777
     0.166417128 -0.000000000-12.042912732     0.000018220  0.000000000 -0.083036138
     0.000000000-16.979904210  0.000000000    -0.000000000 -0.058893147  0.000000000
  length of vectors
     7.087290755 12.044062509 16.979904210     0.141110687  0.083036140  0.058893147

VASP's OUTCAR for GeSe2 (P2_1/c), relaxed in r2SCAN+rVV10
  FREE ENERGIE OF THE ION-ELECTRON SYSTEM (eV)
  ---------------------------------------------------
  free  energy   TOTEN  =      -682.30886628 eV
  energy  without entropy=     -682.30886628  energy(sigma->0) =     -682.30886628
  in kB      -2.18700    -0.70101    -1.41662     0.00000     0.00000    -0.32182
  external pressure =       -1.43 kB  Pullay stress =        0.00 kB
 VOLUME and BASIS-vectors are now :
 -----------------------------------------------------------------------------
  energy-cutoff  :      600.00
  volume of cell :     1430.41
      direct lattice vectors                 reciprocal lattice vectors
    -7.063125840 -0.000000000 -0.005493634    -0.141578736 -0.000000000 -0.002105967
     0.177767555  0.000000000-11.950857334     0.000065082  0.000000000 -0.083675037
     0.000000000-16.945679602  0.000000000     0.000000000 -0.059012092  0.000000000
  length of vectors
     7.063127977 11.952179396 16.945679602     0.141594398  0.083675062  0.059012092

VASP's OUTCAR for LaSe2, relaxed in r2SCAN+D3(BJ)
  FREE ENERGIE OF THE ION-ELECTRON SYSTEM (eV)
  ---------------------------------------------------
  free  energy   TOTEN  =      -259.13845927 eV
  energy  without entropy=     -259.13845927  energy(sigma->0) =     -259.13845927
 Edisp (eV)   -2.37153
  in kB      -0.74499    -0.59830     0.08731     0.00000     0.00000    -0.04824
  external pressure =       -0.42 kB  Pullay stress =        0.00 kB
 VOLUME and BASIS-vectors are now :
 -----------------------------------------------------------------------------
  energy-cutoff  :      600.00
  volume of cell :      310.42
      direct lattice vectors                 reciprocal lattice vectors
     0.000000000  4.259275109  0.000000000     0.000000000  0.234781735  0.000000000
    -0.026608812  0.000000000  8.498162745    -0.000085424  0.000000000  0.117672226
     8.575987925 -0.000000000  0.006225757     0.116604377 -0.000000000  0.000365103
  length of vectors
     4.259275109  8.498204403  8.575990184     0.234781735  0.117672257  0.116604948

VASP's OUTCAR for LaSe2, relaxed in r2SCAN+D4
  FREE ENERGIE OF THE ION-ELECTRON SYSTEM (eV)
  ---------------------------------------------------
  free  energy   TOTEN  =      -258.36835333 eV
  energy  without entropy=     -258.36835333  energy(sigma->0) =     -258.36835333
  Edisp (eV):   -1.58763
  in kB      -0.75556    -0.65630     0.01361     0.00000     0.00000    -0.03609
  external pressure =       -0.47 kB  Pullay stress =        0.00 kB
 VOLUME and BASIS-vectors are now :
 -----------------------------------------------------------------------------
  energy-cutoff  :      600.00
  volume of cell :      312.61
      direct lattice vectors                 reciprocal lattice vectors
     0.000000000  4.269829000  0.000000000     0.000000000  0.234201416  0.000000000
    -0.030573271  0.000000000  8.519272107    -0.000082497  0.000000000  0.117380624
     8.593892898  0.000000000  0.006039941     0.116361408  0.000000000  0.000417588
  length of vectors
     4.269829000  8.519326966  8.593895021     0.234201416  0.117380653  0.116362157

VASP's OUTCAR for LaSe2, relaxed in r2SCAN+rVV10
  FREE ENERGIE OF THE ION-ELECTRON SYSTEM (eV)
  ---------------------------------------------------
  free  energy   TOTEN  =      -254.75307886 eV
  energy  without entropy=     -254.75307886  energy(sigma->0) =     -254.75307886
  in kB      -0.58496    -0.53257    -0.06568     0.00000     0.00000    -0.01749
  external pressure =       -0.39 kB  Pullay stress =        0.00 kB
 VOLUME and BASIS-vectors are now :
 -----------------------------------------------------------------------------
  energy-cutoff  :      600.00
  volume of cell :      312.10
      direct lattice vectors                 reciprocal lattice vectors
     0.000000000  4.265913251  0.000000000    -0.000000000  0.234416394  0.000000000
    -0.025579390 -0.000000000  8.514776018    -0.000062876  0.000000000  0.117442712
     8.592169941  0.000000000  0.004600038     0.116384848 -0.000000000  0.000349634
  length of vectors
     4.265913251  8.514814440  8.592171173     0.234416394  0.117442729  0.116385373

VASP's OUTCAR for La6Ge3Se14, relaxed in r2SCAN+D3(BJ)
  FREE ENERGIE OF THE ION-ELECTRON SYSTEM (eV)
  ---------------------------------------------------
  free  energy   TOTEN  =      -461.23314228 eV
  energy  without entropy=     -461.23314228  energy(sigma->0) =     -461.23314228
 Edisp (eV)   -4.09440
  in kB       1.78547     1.78547     1.89081     0.00000     0.00000    -0.00000
  external pressure =        1.82 kB  Pullay stress =        0.00 kB
 VOLUME and BASIS-vectors are now :
 -----------------------------------------------------------------------------
  energy-cutoff  :      600.00
  volume of cell :      611.62
      direct lattice vectors                 reciprocal lattice vectors
     0.000000000  0.000000000  6.091912694     0.000000000 -0.000000000  0.164152057
    10.767058641  0.000000000  0.000000000     0.092875876  0.053621912 -0.000000000
    -5.383529321  9.324546307  0.000000000    -0.000000000  0.107243824  0.000000000
  length of vectors
     6.091912694 10.767058641 10.767058641     0.164152057  0.107243824  0.107243824

VASP's OUTCAR for La6Ge3Se14, relaxed in r2SCAN+D4
  FREE ENERGIE OF THE ION-ELECTRON SYSTEM (eV)
  ---------------------------------------------------
  free  energy   TOTEN  =      -460.01833556 eV
  energy  without entropy=     -460.01833556  energy(sigma->0) =     -460.01833556
  Edisp (eV):   -2.84382
  in kB      -2.66870    -2.66870     0.24978    -0.00000     0.00000    -0.00000
  external pressure =       -1.70 kB  Pullay stress =        0.00 kB
 VOLUME and BASIS-vectors are now :
 -----------------------------------------------------------------------------
  energy-cutoff  :      600.00
  volume of cell :      619.22
      direct lattice vectors                 reciprocal lattice vectors
     0.000000000  0.000000000  6.085123455    -0.000000000 -0.000000000  0.164335203
    10.839801951 -0.000000000  0.000000000     0.092252608  0.053262068 -0.000000000
    -5.419900975  9.387543861  0.000000000     0.000000000  0.106524136 -0.000000000
  length of vectors
     6.085123455 10.839801951 10.839801951     0.164335203  0.106524136  0.106524136

VASP's OUTCAR for La6Ge3Se14, relaxed in r2SCAN+rVV10
  FREE ENERGIE OF THE ION-ELECTRON SYSTEM (eV)
  ---------------------------------------------------
  free  energy   TOTEN  =      -452.34302779 eV
  energy  without entropy=     -452.34302779  energy(sigma->0) =     -452.34302779
  in kB       1.99699     1.99699     1.99342    -0.00000     0.00000    -0.00000
  external pressure =        2.00 kB  Pullay stress =        0.00 kB
 VOLUME and BASIS-vectors are now :
 -----------------------------------------------------------------------------
  energy-cutoff  :      600.00
  volume of cell :      614.51
      direct lattice vectors                 reciprocal lattice vectors
     0.000000000  0.000000000 -6.105859745     0.000000000 -0.000000000 -0.163777100
     5.390090434 -9.335910488  0.000000000     0.092762822 -0.053556640  0.000000000
    -5.390090434 -9.335910488  0.000000000    -0.092762822 -0.053556640 -0.000000000
  length of vectors
     6.105859745 10.780180867 10.780180867     0.163777100  0.107113281  0.107113281
